# Inelastic neutron scattering: K2TlAgHg2Sb6O18, polymorph F1-15

The nominal charges in K2TlAgHg2Sb6O18 are K +1, Tl +1, Ag +1, Hg +1, Sb +5 and O -2.

Inelastic neutron scattering of polymorph F1-15: peaks of a powder's coherent one-phonon spectrum at 20 K, from the learned potential's phonons, averaged over Q from 2 to 10 1/Å
A peak is a bin, 1.30 meV wide, that stands over three combined standard errors above the dip between it and any higher one. The search starts after the first bin that lies wholly above 0.1 THz, and at most the ten highest are listed.
| Energy (meV) | THz | S (fm² per meV and atom) | Standard error of S over ten batches of directions |
| --- | --- | --- | --- |
| 4.5 | 1.10 | 0.2346 | ±0.0029 |
| 11.0 | 2.66 | 0.0641 | ±0.0010 |
| 14.9 | 3.60 | 0.0460 | ±0.0010 |
| 21.4 | 5.17 | 0.0588 | ±0.0009 |
| 25.3 | 6.11 | 0.0578 | ±0.0006 |
| 36.9 | 8.93 | 0.0542 | ±0.0005 |
| 42.1 | 10.19 | 0.0249 | ±0.0003 |
| 52.5 | 12.70 | 0.0469 | ±0.0005 |
| 62.9 | 15.20 | 0.0342 | ±0.0009 |
| 84.9 | 20.53 | 0.0158 | ±0.0002 |

Limits and warnings
The bars cover the sampling alone. Incoherent scattering, absorption, scattering by several phonons and the modes' widths are left out, as is which Q and E an instrument can reach.
For Hg in F1-15 58% of the rms force isn't harmonic at 300 K, so that element's motion is rough from there.
No separate long-range electric term is added to the phonons, so the splitting of longitudinal from transverse optical modes is missing at Γ and rough near it.
Neutrons are strongly absorbed by natural Hg, and that absorption is left out.

Wall time and hardware
The phonons, the pair distributions and the neutron spectra together, in the learned potential, for F1-15 (60 atoms in the cell): 127 s on one H100 and 20 CPU cores, both shared with up to five other calculations.
